# Inelastic neutron scattering: Zn5Fe5Co5Br24O3, polymorph S526

The nominal charges in Zn5Fe5Co5Br24O3 are Zn +2, Fe +2, Co +2, Br -1 and O -2.

Inelastic neutron scattering of polymorph S526: peaks of a powder's coherent one-phonon spectrum at 20 K, from the learned potential's phonons, averaged over Q from 2 to 10 1/Å
A peak is a bin, 1.05 meV wide, that stands over three combined standard errors above the dip between it and any higher one. The search starts after the first bin that lies wholly above 0.1 THz, and at most the ten highest are listed.
| Energy (meV) | THz | S (fm² per meV and atom) | Standard error of S over ten batches of directions |
| --- | --- | --- | --- |
| 7.9 | 1.90 | 0.2524 | ±0.0034 |
| 12.1 | 2.92 | 0.2145 | ±0.0028 |
| 19.4 | 4.69 | 0.1817 | ±0.0034 |
| 25.7 | 6.21 | 0.0700 | ±0.0010 |
| 33.0 | 7.99 | 0.0176 | ±0.0003 |
| 42.5 | 10.27 | 0.0104 | ±0.0004 |
| 49.8 | 12.05 | 0.0157 | ±0.0004 |
| 57.2 | 13.82 | 0.0107 | ±0.0004 |
| 65.6 | 15.85 | 0.0119 | ±0.0004 |
| 72.9 | 17.63 | 0.0144 | ±0.0003 |

Limits and warnings
The bars cover the sampling alone. Incoherent scattering, absorption, scattering by several phonons and the modes' widths are left out, as is which Q and E an instrument can reach.
In S526 42% of the rms force at 600 K isn't harmonic, so its values at that temperature and above are rough.
No separate long-range electric term is added to the phonons, so the splitting of longitudinal from transverse optical modes is missing at Γ and rough near it.
The potential has no spins, and magnetic scattering is left out.

Wall time and hardware
The phonons, the pair distributions and the neutron spectra together, in the learned potential, for S526 (42 atoms in the cell): 19 s on one H100 and 20 CPU cores, both shared with up to five other calculations.
